# The study of self-trapping for F1-1: Y3Ga5B8O24

Its other runs
| Program | Run | Functional | Cutoff or basis | Atoms | k-mesh | Energy (eV) | Levels round the gap (eV) |
| --- | --- | --- | --- | --- | --- | --- | --- |
| VASP | supercell | pbesol | 420 eV | 80 | one point | −641.89457 | 1.908 2.008 6.720 7.401 |
| VASP | supercell | r2scan+rvv10 | 420 eV | 80 | one point | −844.53360 | 2.312 2.395 7.933 8.602 |
| VASP | neutral supercell distorted for a carrier | pbesol | 420 eV | 80 | one point | −641.03745 | 2.478 3.242 6.624 7.339 |
| VASP | neutral supercell distorted for a carrier | pbesol | 420 eV | 80 | one point | −641.03350 | 2.352 3.275 6.816 7.353 |
| VASP | neutral supercell distorted for a carrier | pbesol | 420 eV | 80 | one point | −640.85866 | 2.435 3.410 6.659 7.354 |
| VASP | neutral supercell distorted for a carrier | pbesol | 420 eV | 80 | one point | −641.07041 | 2.443 3.207 6.622 7.343 |
| VASP | neutral supercell distorted for a carrier | pbesol | 420 eV | 80 | one point | −641.03352 | 2.339 3.273 6.809 7.351 |
| VASP | neutral supercell distorted for a carrier | r2scan+rvv10 | 420 eV | 80 | one point | −843.56355 | 2.925 3.845 8.033 8.492 |
| VASP | neutral supercell distorted for a carrier | r2scan+rvv10 | 420 eV | 80 | one point | −843.61107 | 2.940 3.754 7.829 8.520 |
| VASP | supercell | pbesol | 420 eV | 80 | one point | −641.89063 | 1.913 2.007 6.723 7.400 |
| VASP | supercell | pbesol | 420 eV | 80 | one point | −641.89375 | 1.909 2.007 6.723 7.400 |
| VASP | neutral supercell distorted for a carrier | pbesol | 420 eV | 80 | one point | −641.45955 | 2.364 2.412 6.837 7.371 |
| VASP | neutral supercell distorted for a carrier | pbesol | 420 eV | 80 | one point | −641.29593 | 2.244 2.918 6.839 7.367 |
| VASP | neutral supercell distorted for a carrier | pbesol | 420 eV | 80 | one point | −641.42507 | 2.450 2.496 6.839 7.371 |
| VASP | neutral supercell distorted for a carrier | pbesol | 420 eV | 80 | one point | −641.71547 | 2.120 2.223 6.839 7.391 |
| VASP | neutral supercell distorted for a carrier | pbesol | 420 eV | 80 | one point | −641.32607 | 2.522 2.600 6.843 7.366 |
| VASP | neutral supercell distorted for a carrier | r2scan+rvv10 | 420 eV | 80 | one point | −844.27673 | 2.518 2.750 8.057 8.531 |
